# Thermoelectric transport: Rb3Li2Tl2Ag2Sb9O27, polymorph S6

The nominal charges in Rb3Li2Tl2Ag2Sb9O27 are Rb +1, Li +1, Tl +1, Ag +1, Sb +5 and O -2.

Seebeck coefficient from the bands alone at 300 K, by net doping, for S6 with a gap of 3.85 eV, in μV/K (VASP, r²SCAN without spin–orbit coupling; BoltzTraP2; ± is the largest change with a tenth of the k-points left out)
| State | Carriers | 10¹⁸ per cm³ | 10¹⁹ | 10²⁰ | 10¹⁹, with the rate following the density of states |
| --- | --- | --- | --- | --- | --- |
| S6 | holes (too heavy for band transport) | +680 | +481 ± 1 | +281 | +466 |
| S6 | electrons | −503 | −307 ± 3 | −130 | −260 |

No power factor or zT
Neither is given for holes and electrons, since their scattering wasn't calculated.
